# A search for the first reaction for F1-1: K2Ca2Ge3F18

Its self-consistent runs, the preliminary ones and those for corrections included. Energies and band edges depend on the cutoff and k-points, and different programs and functionals share no zero
| Program | Functional | Cutoff (eV) | Cell | Å³/atom | k-points | Energy (eV) | Pressure (GPa) | Largest force (eV/Å) |
| --- | --- | --- | --- | --- | --- | --- | --- | --- |
| VASP | r2scan+rvv10 (spin) | 500 | Ca1F6Ge1 | 13.878 | 10 | −68.59895 |  | 0.1273 |
| VASP | r2scan+rvv10 | 600 | Ca1F6Ge1 | 13.299 | 6 | −68.59001 | 0.044 | 0.0072 |
| VASP | r2scan+rvv10 | 600 | Ca1F6Ge1 | 13.299 | 40 | −68.59061 | 0.061 | 0.0076 |
| VASP | r2scan+rvv10 (spin) | 500 | K2Ge1F6 | 13.944 | 12 | −73.98475 |  | 0.0758 |
| VASP | r2scan+rvv10 | 600 | K2Ge1F6 | 13.527 | 10 | −73.98352 | 0.031 | 0.0062 |
| VASP | r2scan+rvv10 | 600 | K2Ge1F6 | 13.527 | 27 | −73.98304 | 0.063 | 0.0064 |
| VASP | r2scan+rvv10 (spin) | 500 | Ca1Si1F6 | 13.976 | 10 | −67.54463 |  | 0.0463 |
| VASP | r2scan+rvv10 | 600 | Ca1Si1F6 | 12.367 | 6 | −67.59183 | −0.238 | 0.0342 |
| VASP | r2scan+rvv10 | 600 | Ca1Si1F6 | 12.523 | 10 | −67.59263 | −0.041 | 0.0046 |
| VASP | r2scan+rvv10 | 600 | Ca1Si1F6 | 12.523 | 40 | −67.59282 | −0.094 | 0.0049 |
| VASP | r2scan+rvv10 (spin) | 500 | K4Si2F12 | 13.793 | 8 | −145.88964 |  | 0.0927 |
| VASP | r2scan+rvv10 | 600 | K4Si2F12 | 13.277 | 6 | −145.90133 | 0.106 | 0.0074 |
| VASP | r2scan+rvv10 | 600 | K4Si2F12 | 13.277 | 21 | −145.90154 | 0.073 | 0.0069 |
| VASP | r2scan+rvv10 (spin) | 500 | F12Ca2Ge4 | 16.638 | 11 | −163.36647 |  | 0.1985 |
| VASP | r2scan+rvv10 | 600 | F12Ca2Ge4 | 15.546 | 10 | −163.42873 | 0.011 | 0.0176 |
| VASP | r2scan+rvv10 | 600 | F12Ca2Ge4 | 15.546 | 43 | −163.42831 | 0.002 | 0.0179 |
| VASP | r2scan+rvv10 (spin) | 500 | K4Ge2F12 | 14.406 | 8 | −147.86744 |  | 0.0738 |
| VASP | r2scan+rvv10 | 600 | K4Ge2F12 | 13.961 | 6 | −147.85639 | −0.001 | 0.0059 |
| VASP | r2scan+rvv10 | 600 | K4Ge2F12 | 13.961 | 18 | −147.85622 | −0.029 | 0.0060 |
